# Optical properties: Zn5SbSe4SCl3, polymorph S318

The nominal charges in Zn5SbSe4SCl3 are Zn +2, Sb +3, Se -2, S -2 and Cl -1.

Optical properties of Zn5SbSe4SCl3 in polymorph S318
Structure: S318 (Cm), 28 atoms
Method: independent electrons in r²SCAN+rVV10, shifted by 0.48 eV to HSE06's gap
Left out: excitons, local fields (not in the ±; a field response has them), transitions that need a phonon, spin–orbit coupling in the spectrum, bands over 24 eV up
Not converged: absorption just above the edge, and so its onset and a film's efficiency


VASP, diagonal of the static dielectric tensor before the shift (principal values and birefringence use the whole tensor)
     E(ev)        X           Y           Z
    0.000000    5.368707    6.230537    5.835344

VASP, HSE06's levels at the band edges (eV)
 k-point     1 :       0.0000    0.0000    0.0000
  band No.  band energies     occupation
    125       1.6864      2.00000
    126       1.8379      2.00000
    127       4.1055      0.00000
    128       4.2961      0.00000

Direct transitions in r²SCAN+rVV10, with oscillator strengths f along x, y, z
lowest: 1.787 eV at Γ, (Se p 76%) → (Sb p 45%, Se s 16% and Se p 14%), f = 0.0353, 0.0000, 0.0005
lowest with f ≥ 0.05: 1.931 eV at Γ, (Se p 79%) → (Sb p 45%, Se s 16% and Se p 14%), f = 0.2234, 0.0000, 0.4171

First and highest prominent peaks of the mean ε₂ below 12 eV
2.92 eV: 1.52, Se p → Sb p 31% and Se p → Se p 17%
5.32 eV: 6.10, Se p → Zn s 13% and Se p → Se p 13%
6.10 eV: 7.80, Se p → Zn s 16% and Se p → Se p 9%

Colour of daylight after 10 µm (CIELAB)
after the shift: L* 97, a* -21, b* 115
with no shift: L* 41, a* 79, b* 71

Values (± is the change between k-meshes, and at least the last digit)
Gap in r²SCAN+rVV10 (eV): 1.79
Gap in HSE06 (eV): 2.27 ± 0.02
Least direct gap after the shift (eV): 2.27 ± 0.02
Gap in HSE06 with r²SCAN's spin–orbit change (eV): 2.17 ± 0.02
Mean electronic permittivity after the shift: 5.42 ± 0.04
Most that the missing bands could add to it, by the sum rule: 0.38
Mean permittivity with no shift: 5.81
Mean index at 589 nm: 2.504 ± 0.017
Birefringence at 589 nm without local fields: 0.273 ± 0.034
Energy at which absorption first reaches 1 per µm (eV): 2.63 ± 0.15
Absorption 0.5 eV above the least direct gap (1/µm): 4.1 ± 3.4
Ideal solar efficiency of a 500 nm film (%): 8.8 ± 2.7
Solar limit of a perfect absorber with the same gap (%): 17.2 ± 0.4



Wall time and hardware
Rough PBE steps, only to start the orbitals (for the spectrum), in VASP at 600 eV, 28 atoms of S318 (Cm), 8 k-points, 152 bands: 118 s on 16 CPU cores (AMD EPYC)
r²SCAN+rVV10, self-consistent (for the spectrum), in VASP at 600 eV, 28 atoms of S318 (Cm), 8 k-points, 152 bands: 236 s on 16 CPU cores (AMD EPYC)
r²SCAN+rVV10, dielectric function at the held density (for the spectrum), in VASP at 600 eV, 28 atoms of S318 (Cm), 12 k-points, 336 bands: 425 s on 16 CPU cores (AMD EPYC)
r²SCAN+rVV10, dielectric function at the held density (for the spectrum), in VASP at 600 eV, 28 atoms of S318 (Cm), 40 k-points, 336 bands: 1328 s on 16 CPU cores (AMD EPYC)
r²SCAN+rVV10, dipoles at single k-points at the held density (for the spectrum), in VASP at 600 eV, 28 atoms of S318 (Cm), 2 k-points, 160 bands: 68 s on 16 CPU cores (AMD EPYC)
Rough PBE steps, only to start the orbitals (for HSE06's gap), in VASP at 500 eV, 28 atoms of S318 (Cm), 7 k-points, 152 bands: 50 s on 16 CPU cores (AMD EPYC)
r²SCAN, self-consistent (for HSE06's gap), in VASP at 500 eV, 28 atoms of S318 (Cm), 7 k-points, 152 bands: 92 s on 16 CPU cores (AMD EPYC)
r²SCAN, continued with the band edges' points (for HSE06's gap), in VASP at 500 eV, 28 atoms of S318 (Cm), 7 k-points, 152 bands: 82 s on 16 CPU cores (AMD EPYC)
HSE06, self-consistent from converged r²SCAN orbitals (for HSE06's gap), in VASP at 500 eV, 28 atoms of S318 (Cm), 7 k-points, 144 bands: 2620 s on 16 CPU cores (AMD EPYC)
Rough PBE steps, only to start the orbitals (for the error bar of HSE06's gap), in VASP at 500 eV, 28 atoms of S318 (Cm), 4 k-points, 152 bands: 54 s on 16 CPU cores (AMD EPYC)
r²SCAN, self-consistent (for the error bar of HSE06's gap), in VASP at 500 eV, 28 atoms of S318 (Cm), 4 k-points, 152 bands: 76 s on 16 CPU cores (AMD EPYC)
r²SCAN, continued with the band edges' points (for the error bar of HSE06's gap), in VASP at 500 eV, 28 atoms of S318 (Cm), 4 k-points, 152 bands: 65 s on 16 CPU cores (AMD EPYC)
HSE06, self-consistent from converged r²SCAN orbitals (for the error bar of HSE06's gap), in VASP at 500 eV, 28 atoms of S318 (Cm), 4 k-points, 144 bands: 935 s on 16 CPU cores (AMD EPYC)
Rough PBE steps, only to start the orbitals (for the spin–orbit change), in VASP at 500 eV, 28 atoms of S318 (Cm), 4 k-points, 152 bands: 105 s on 16 CPU cores (Intel(R) Xeon(R) Processor @ 2.80GHz)
r²SCAN, self-consistent (for the spin–orbit change), in VASP at 500 eV, 28 atoms of S318 (Cm), 4 k-points, 152 bands: 114 s on 16 CPU cores (Intel(R) Xeon(R) Processor @ 2.80GHz)
r²SCAN, continued with the band edges' points (for the spin–orbit change), in VASP at 500 eV, 28 atoms of S318 (Cm), 4 k-points, 152 bands: 109 s on 16 CPU cores (Intel(R) Xeon(R) Processor @ 2.80GHz)
Rough PBE steps, only to start the orbitals of spinors (for the spin–orbit change), in VASP at 500 eV, 28 atoms of S318 (Cm), 6 k-points, 304 bands: 437 s on 16 CPU cores (Intel(R) Xeon(R) Processor @ 2.80GHz)
r²SCAN with spin–orbit coupling, self-consistent (for the spin–orbit change), in VASP at 500 eV, 28 atoms of S318 (Cm), 6 k-points, 304 bands: 1109 s on 16 CPU cores (Intel(R) Xeon(R) Processor @ 2.80GHz)
r²SCAN with spin–orbit coupling, continued with the band edges' points (for the spin–orbit change), in VASP at 500 eV, 28 atoms of S318 (Cm), 6 k-points, 304 bands: 700 s on 16 CPU cores (Intel(R) Xeon(R) Processor @ 2.80GHz)

Further known sources of error: the limited number of empty bands.
